# A comparison of methods: K5Mn5Se3Br9 (part 1 of 2)

The nominal charges in K5Mn5Se3Br9 are K +1, Mn +2, Se -2 and Br -1.

VASP's OUTCAR for polymorph F1, relaxed in r2SCAN+D3(BJ)
  FREE ENERGIE OF THE ION-ELECTRON SYSTEM (eV)
  ---------------------------------------------------
  free  energy   TOTEN  =      -321.46872913 eV
  energy  without entropy=     -321.46872913  energy(sigma->0) =     -321.46872913
 Edisp (eV)   -2.74768
  in kB      -2.57359    -4.59056    -2.60245    -0.00000     0.00000     0.16946
  external pressure =       -3.26 kB  Pullay stress =        0.00 kB
 VOLUME and BASIS-vectors are now :
 -----------------------------------------------------------------------------
  energy-cutoff  :      600.00
  volume of cell :      650.97
      direct lattice vectors                 reciprocal lattice vectors
    -0.000000000 -4.184942019  0.000000000    -0.046157195 -0.238951937 -0.013883897
   -10.833353242  2.092471009  0.002679510    -0.092314391 -0.000000000 -0.027767794
     4.319296862  0.000000000-14.359558600    -0.000017226 -0.000000000 -0.069645205
  length of vectors
     4.184942019 11.033584393 14.995107488     0.243764799  0.096400192  0.069645207

VASP's OUTCAR for polymorph F1, relaxed in r2SCAN+D4
  FREE ENERGIE OF THE ION-ELECTRON SYSTEM (eV)
  ---------------------------------------------------
  free  energy   TOTEN  =      -320.44377500 eV
  energy  without entropy=     -320.44377500  energy(sigma->0) =     -320.44377500
  Edisp (eV):   -1.69482
  in kB      -2.70503    -4.64956    -2.73467    -0.00000     0.00000     0.16190
  external pressure =       -3.36 kB  Pullay stress =        0.00 kB
 VOLUME and BASIS-vectors are now :
 -----------------------------------------------------------------------------
  energy-cutoff  :      600.00
  volume of cell :      659.83
      direct lattice vectors                 reciprocal lattice vectors
    -0.000000000 -4.199566486  0.000000000    -0.045966074 -0.238119816 -0.013871977
   -10.882953869  2.099783243  0.017781671    -0.091932149 -0.000000000 -0.027743954
     4.359070369  0.000000000-14.444181379    -0.000113174 -0.000000000 -0.069266185
  length of vectors
     4.199566486 11.083685794 15.087606510     0.242912245  0.096027324  0.069266277

VASP's OUTCAR for polymorph F1, relaxed in r2SCAN+rVV10
  FREE ENERGIE OF THE ION-ELECTRON SYSTEM (eV)
  ---------------------------------------------------
  free  energy   TOTEN  =      -312.61737408 eV
  energy  without entropy=     -312.61737408  energy(sigma->0) =     -312.61737408
  in kB      -2.33357    -4.71143    -2.36177    -0.00000     0.00000     0.21255
  external pressure =       -3.14 kB  Pullay stress =        0.00 kB
 VOLUME and BASIS-vectors are now :
 -----------------------------------------------------------------------------
  energy-cutoff  :      600.00
  volume of cell :      651.96
      direct lattice vectors                 reciprocal lattice vectors
     0.000000000 -4.190508320  0.000000000    -0.046137053 -0.238634534 -0.013903304
   -10.835064527  2.095254160 -0.007340240    -0.092274106 -0.000000000 -0.027806609
     4.326155046  0.000000000-14.356014823     0.000047180 -0.000000000 -0.069642997
  length of vectors
     4.190508320 11.035794814 14.993691309     0.243450961  0.096372808  0.069643013

VASP's OUTCAR for polymorph F3, relaxed in r2SCAN+D3(BJ)
  FREE ENERGIE OF THE ION-ELECTRON SYSTEM (eV)
  ---------------------------------------------------
  free  energy   TOTEN  =      -642.69962295 eV
  energy  without entropy=     -642.69962295  energy(sigma->0) =     -642.69962295
 Edisp (eV)   -5.73006
  in kB      -2.99731    -2.80437    -2.78082    -0.07292     0.01946     0.00815
  external pressure =       -2.86 kB  Pullay stress =        0.00 kB
 VOLUME and BASIS-vectors are now :
 -----------------------------------------------------------------------------
  energy-cutoff  :      600.00
  volume of cell :     1252.96
      direct lattice vectors                 reciprocal lattice vectors
     8.203782521 -0.000492311 -0.000056702     0.121893519 -0.020556090 -0.034554561
     2.063486219 12.225487163  0.006290829     0.000004766  0.081806157 -0.020657584
     4.073889375  3.154776270 12.494178321     0.000000551 -0.000041283  0.080047520
  length of vectors
     8.203782535 12.398409226 13.514942837     0.128353420  0.084374066  0.080047531

VASP's OUTCAR for polymorph F3, relaxed in r2SCAN+D4
  FREE ENERGIE OF THE ION-ELECTRON SYSTEM (eV)
  ---------------------------------------------------
  free  energy   TOTEN  =      -640.55556446 eV
  energy  without entropy=     -640.55556446  energy(sigma->0) =     -640.55556446
  Edisp (eV):   -3.52755
  in kB      -3.11897    -2.93416    -2.90698    -0.06956     0.02297     0.00558
  external pressure =       -2.99 kB  Pullay stress =        0.00 kB
 VOLUME and BASIS-vectors are now :
 -----------------------------------------------------------------------------
  energy-cutoff  :      600.00
  volume of cell :     1270.00
      direct lattice vectors                 reciprocal lattice vectors
     8.233000683  0.000025126  0.002950522     0.121474778 -0.020447099 -0.034372007
     2.071608562 12.274359656  0.019583890     0.000007140  0.081502335 -0.020617305
     4.093170795  3.180387325 12.573816799    -0.000028516 -0.000122143  0.079570523
  length of vectors
     8.233001212 12.447965718 13.600359539     0.127889172  0.084069638  0.079570622

VASP's OUTCAR for polymorph F3, relaxed in r2SCAN+rVV10
  FREE ENERGIE OF THE ION-ELECTRON SYSTEM (eV)
  ---------------------------------------------------
  free  energy   TOTEN  =      -625.01286449 eV
  energy  without entropy=     -625.01286449  energy(sigma->0) =     -625.01286449
  in kB      -3.24164    -2.77296    -2.84863    -0.07270    -0.03051    -0.00015
  external pressure =       -2.95 kB  Pullay stress =        0.00 kB
 VOLUME and BASIS-vectors are now :
 -----------------------------------------------------------------------------
  energy-cutoff  :      600.00
  volume of cell :     1255.47
      direct lattice vectors                 reciprocal lattice vectors
     8.215324203  0.002259135 -0.003121439     0.121716249 -0.020559889 -0.034599005
     2.063755961 12.234193985 -0.009856892    -0.000030330  0.081726576 -0.020677242
     4.083772452  3.161033214 12.487959393     0.000030400  0.000059369  0.080052165
  length of vectors
     8.215325106 12.407041883 13.513639710     0.128197682  0.084301734  0.080052193

VASP's OUTCAR for polymorph F2, relaxed in r2SCAN+D3(BJ)
  FREE ENERGIE OF THE ION-ELECTRON SYSTEM (eV)
  ---------------------------------------------------
  free  energy   TOTEN  =      -321.43970209 eV
  energy  without entropy=     -321.43970209  energy(sigma->0) =     -321.43970209
 Edisp (eV)   -2.72947
  in kB      -4.45677    -2.23213    -2.57118    -0.00511     0.06073    -0.01028
  external pressure =       -3.09 kB  Pullay stress =        0.00 kB
 VOLUME and BASIS-vectors are now :
 -----------------------------------------------------------------------------
  energy-cutoff  :      600.00
  volume of cell :      656.86
      direct lattice vectors                 reciprocal lattice vectors
     4.147829635 -0.000000000 -0.000000000     0.241089941 -0.044706988  0.007509887
     2.035580039 10.977207143 -0.000000000     0.000000000  0.091097853 -0.019810017
     0.132365906  3.137184016 14.426576495     0.000000000  0.000000000  0.069316515
  length of vectors
     4.147829635 11.164347843 14.764333837     0.245315048  0.093226904  0.069316515

VASP's OUTCAR for polymorph F2, relaxed in r2SCAN+D4
  FREE ENERGIE OF THE ION-ELECTRON SYSTEM (eV)
  ---------------------------------------------------
  free  energy   TOTEN  =      -320.42359999 eV
  energy  without entropy=     -320.42359999  energy(sigma->0) =     -320.42359999
  Edisp (eV):   -1.68519
  in kB      -4.40854    -2.31735    -2.62505    -0.00126     0.05905    -0.01884
  external pressure =       -3.12 kB  Pullay stress =        0.00 kB
 VOLUME and BASIS-vectors are now :
 -----------------------------------------------------------------------------
  energy-cutoff  :      600.00
  volume of cell :      666.71
      direct lattice vectors                 reciprocal lattice vectors
     4.164831371 -0.000000000 -0.000000000     0.240105760 -0.044260547  0.006815932
     2.035241163 11.040828813 -0.000000000     0.000000000  0.090572911 -0.019614109
     0.167206027  3.139848922 14.499014425     0.000000000  0.000000000  0.068970205
  length of vectors
     4.164831371 11.226847620 14.836038164     0.244246246  0.092672355  0.068970205

VASP's OUTCAR for polymorph F2, relaxed in r2SCAN+rVV10
  FREE ENERGIE OF THE ION-ELECTRON SYSTEM (eV)
  ---------------------------------------------------
  free  energy   TOTEN  =      -312.58649540 eV
  energy  without entropy=     -312.58649540  energy(sigma->0) =     -312.58649540
  in kB      -4.66442    -2.02034    -2.36345     0.02845     0.16335     0.01875
  external pressure =       -3.02 kB  Pullay stress =        0.00 kB
 VOLUME and BASIS-vectors are now :
 -----------------------------------------------------------------------------
  energy-cutoff  :      600.00
  volume of cell :      657.35
      direct lattice vectors                 reciprocal lattice vectors
     4.154899812 -0.002065146  0.001628506     0.240654293 -0.044888159  0.007874764
     2.047054437 10.974856305  0.001099898     0.000053059  0.091109457 -0.019833729
     0.113612424  3.137851747 14.414536087    -0.000027192 -0.000001881  0.069375038
  length of vectors
     4.154900644 11.164134717 14.752554761     0.244931516  0.093243299  0.069375044

VASP's OUTCAR for polymorph S16, relaxed in r2SCAN+D3(BJ)
  FREE ENERGIE OF THE ION-ELECTRON SYSTEM (eV)
  ---------------------------------------------------
  free  energy   TOTEN  =      -321.40890454 eV
  energy  without entropy=     -321.40890454  energy(sigma->0) =     -321.40890454
 Edisp (eV)   -2.81017
  in kB      -4.26348    -2.20393    -2.04148     0.02016    -0.04617    -0.00250
  external pressure =       -2.84 kB  Pullay stress =        0.00 kB
 VOLUME and BASIS-vectors are now :
 -----------------------------------------------------------------------------
  energy-cutoff  :      600.00
  volume of cell :      637.12
      direct lattice vectors                 reciprocal lattice vectors
     4.131500839 -0.000024194  0.000312601     0.242043977 -0.071410154 -0.021183847
     2.065352263  7.001405366 -0.003085518     0.000001067  0.142826809 -0.003049713
     2.066433019  0.470284329 22.025489052    -0.000003435  0.000021022  0.045401816
  length of vectors
     4.131500851  7.299682636 22.127211319     0.253245834  0.142859365  0.045401821

VASP's OUTCAR for polymorph S16, relaxed in r2SCAN+D4
  FREE ENERGIE OF THE ION-ELECTRON SYSTEM (eV)
  ---------------------------------------------------
  free  energy   TOTEN  =      -320.35070723 eV
  energy  without entropy=     -320.35070723  energy(sigma->0) =     -320.35070723
  Edisp (eV):   -1.72745
  in kB      -4.21977    -2.24139    -2.03286     0.01227    -0.06503    -0.00333
  external pressure =       -2.83 kB  Pullay stress =        0.00 kB
 VOLUME and BASIS-vectors are now :
 -----------------------------------------------------------------------------
  energy-cutoff  :      600.00
  volume of cell :      644.40
      direct lattice vectors                 reciprocal lattice vectors
     4.144308792  0.000127704  0.000329980     0.241298636 -0.071012831 -0.021184202
     2.072012124  7.042991868 -0.007982045    -0.000004141  0.141982995 -0.002943866
     2.072943928  0.457808131 22.077220011    -0.000003608  0.000052396  0.045294810
  length of vectors
     4.144308807  7.341459828 22.179051563     0.252421521  0.142013511  0.045294841

VASP's OUTCAR for polymorph S16, relaxed in r2SCAN+rVV10
  FREE ENERGIE OF THE ION-ELECTRON SYSTEM (eV)
  ---------------------------------------------------
  free  energy   TOTEN  =      -312.54804626 eV
  energy  without entropy=     -312.54804626  energy(sigma->0) =     -312.54804626
  in kB      -4.75452    -2.22757    -1.82856     0.01106    -0.00993    -0.00274
  external pressure =       -2.94 kB  Pullay stress =        0.00 kB
 VOLUME and BASIS-vectors are now :
 -----------------------------------------------------------------------------
  energy-cutoff  :      600.00
  volume of cell :      637.85
      direct lattice vectors                 reciprocal lattice vectors
     4.140322402  0.000331241  0.000257069     0.241534302 -0.071373136 -0.024265630
     2.069958666  7.005035591 -0.000220049    -0.000011614  0.142757979  0.003113222
     2.067856716 -0.479452147 21.993178578    -0.000002823  0.000002263  0.045468958
  length of vectors
     4.140322423  7.304467986 22.095379828     0.253025225  0.142791922  0.045468959

VASP's OUTCAR for polymorph S21, relaxed in r2SCAN+D3(BJ)
  FREE ENERGIE OF THE ION-ELECTRON SYSTEM (eV)
  ---------------------------------------------------
  free  energy   TOTEN  =      -321.42166816 eV
  energy  without entropy=     -321.42166816  energy(sigma->0) =     -321.42166816
 Edisp (eV)   -2.71256
  in kB      -4.46090    -2.52686    -2.50077    -0.00272    -0.07744    -0.01244
  external pressure =       -3.16 kB  Pullay stress =        0.00 kB
 VOLUME and BASIS-vectors are now :
 -----------------------------------------------------------------------------
  energy-cutoff  :      600.00
  volume of cell :      659.95
      direct lattice vectors                 reciprocal lattice vectors
     4.207033423 -0.000326295 -0.000672875     0.237695267 -0.040885200  0.007838728
     1.743217351 10.133904987 -0.003544302     0.000004105  0.098670180 -0.022179641
     0.088017401  3.479259588 15.478137273     0.000010334  0.000020817  0.064602519
  length of vectors
     4.207033490 10.282745235 15.864606134     0.241313251  0.101132294  0.064602524

VASP's OUTCAR for polymorph S21, relaxed in r2SCAN+D4
  FREE ENERGIE OF THE ION-ELECTRON SYSTEM (eV)
  ---------------------------------------------------
  free  energy   TOTEN  =      -320.40636437 eV
  energy  without entropy=     -320.40636437  energy(sigma->0) =     -320.40636437
  Edisp (eV):   -1.66727
  in kB      -4.25403    -2.37132    -2.36867    -0.00082    -0.08438    -0.00891
  external pressure =       -3.00 kB  Pullay stress =        0.00 kB
 VOLUME and BASIS-vectors are now :
 -----------------------------------------------------------------------------
  energy-cutoff  :      600.00
  volume of cell :      669.85
      direct lattice vectors                 reciprocal lattice vectors
     4.221081010 -0.001863072  0.000384072     0.236887567 -0.040483604  0.007726301
     1.745349060 10.211131147 -0.008813951     0.000045218  0.097905591 -0.022038509
     0.090931975  3.497272937 15.536744707    -0.000005830  0.000056542  0.064350854
  length of vectors
     4.221081439 10.359223925 15.925753443     0.240446121  0.100355382  0.064350879

VASP's OUTCAR for polymorph S21, relaxed in r2SCAN+rVV10
  FREE ENERGIE OF THE ION-ELECTRON SYSTEM (eV)
  ---------------------------------------------------
  free  energy   TOTEN  =      -312.55601532 eV
  energy  without entropy=     -312.55601532  energy(sigma->0) =     -312.55601532
  in kB      -4.36164    -2.30919    -2.11932     0.02318    -0.04818    -0.04860
  external pressure =       -2.93 kB  Pullay stress =        0.00 kB
 VOLUME and BASIS-vectors are now :
 -----------------------------------------------------------------------------
  energy-cutoff  :      600.00
  volume of cell :      659.03
      direct lattice vectors                 reciprocal lattice vectors
     4.211897418 -0.003133004  0.004725590     0.237383066 -0.041160297  0.008024855
     1.753525951 10.116486451  0.017473823     0.000098317  0.098869646 -0.022080678
     0.076074141  3.454900245 15.470187798    -0.000072623 -0.000099102  0.064662946
  length of vectors
     4.211901234 10.267349060 15.851461557     0.241058682  0.101305345  0.064663062

VASP's OUTCAR for polymorph S12, relaxed in r2SCAN+D3(BJ)
  FREE ENERGIE OF THE ION-ELECTRON SYSTEM (eV)
  ---------------------------------------------------
  free  energy   TOTEN  =      -321.34894272 eV
  energy  without entropy=     -321.34894272  energy(sigma->0) =     -321.34894272
 Edisp (eV)   -2.92528
  in kB      -5.95333    -2.63676    -2.51302    -0.00216    -0.17377     0.00322
  external pressure =       -3.70 kB  Pullay stress =        0.00 kB
 VOLUME and BASIS-vectors are now :
 -----------------------------------------------------------------------------
  energy-cutoff  :      600.00
  volume of cell :      617.84
      direct lattice vectors                 reciprocal lattice vectors
     4.007344036 -0.000228824 -0.000391319     0.249541842  0.000007084  0.000022325
    -0.000350581 12.315303526  0.010975283     0.000003735  0.081208015 -0.009234394
    -0.001160533  1.423720957 12.520317514     0.000007796 -0.000071187  0.079878274
  length of vectors
     4.007344062 12.315308422 12.601005251     0.249541843  0.081731363  0.079878307

VASP's OUTCAR for polymorph S12, relaxed in r2SCAN+D4
  FREE ENERGIE OF THE ION-ELECTRON SYSTEM (eV)
  ---------------------------------------------------
  free  energy   TOTEN  =      -320.26437910 eV
  energy  without entropy=     -320.26437910  energy(sigma->0) =     -320.26437910
  Edisp (eV):   -1.81699
  in kB      -5.76901    -2.57427    -2.40342    -0.00521    -0.16977    -0.00294
  external pressure =       -3.58 kB  Pullay stress =        0.00 kB
 VOLUME and BASIS-vectors are now :
 -----------------------------------------------------------------------------
  energy-cutoff  :      600.00
  volume of cell :      625.68
      direct lattice vectors                 reciprocal lattice vectors
     4.021807906  0.000058106 -0.000242562     0.248644398 -0.000010693  0.000012986
     0.000530430 12.361550406  0.022734858    -0.000001728  0.080913037 -0.009262422
    -0.000595452  1.440980293 12.587862373     0.000004794 -0.000146137  0.079458335
  length of vectors
     4.021807913 12.361571324 12.670071179     0.248644398  0.081441463  0.079458469

VASP's OUTCAR for polymorph S12, relaxed in r2SCAN+rVV10
  FREE ENERGIE OF THE ION-ELECTRON SYSTEM (eV)
  ---------------------------------------------------
  free  energy   TOTEN  =      -312.48566414 eV
  energy  without entropy=     -312.48566414  energy(sigma->0) =     -312.48566414
  in kB      -6.16471    -2.07641    -2.01514    -0.00116    -0.11700    -0.00641
  external pressure =       -3.42 kB  Pullay stress =        0.00 kB
 VOLUME and BASIS-vectors are now :
 -----------------------------------------------------------------------------
  energy-cutoff  :      600.00
  volume of cell :      618.52
      direct lattice vectors                 reciprocal lattice vectors
     4.014951888 -0.000814495 -0.001137473     0.249068959 -0.000043378 -0.000068564
     0.002142867 12.310078933 -0.003880957     0.000013875  0.081231348 -0.009190985
     0.003691482  1.415909346 12.514031912     0.000022644  0.000025188  0.079907440
  length of vectors
     4.014952132 12.310079731 12.593879767     0.249068972  0.081749656  0.079907447

VASP's OUTCAR for polymorph S57, relaxed in r2SCAN+D3(BJ)
  FREE ENERGIE OF THE ION-ELECTRON SYSTEM (eV)
  ---------------------------------------------------
  free  energy   TOTEN  =      -321.36033081 eV
  energy  without entropy=     -321.36033081  energy(sigma->0) =     -321.36033081
 Edisp (eV)   -2.73104
  in kB      -4.28909    -2.35407    -2.30389    -0.03571    -0.04131     0.00978
  external pressure =       -2.98 kB  Pullay stress =        0.00 kB
 VOLUME and BASIS-vectors are now :
 -----------------------------------------------------------------------------
  energy-cutoff  :      600.00
  volume of cell :      655.33
      direct lattice vectors                 reciprocal lattice vectors
     4.197522714  0.001365130  0.001466245     0.238248625 -0.036736185 -0.002635731
     1.546809487 10.031657732  0.000152664    -0.000024450  0.099688539 -0.022820211
     0.721571040  3.562997830 15.563940740    -0.000022445  0.000002483  0.064251552
  length of vectors
     4.197523192 10.150210661 15.982861748     0.241078621  0.102267138  0.064251556

VASP's OUTCAR for polymorph S57, relaxed in r2SCAN+D4
  FREE ENERGIE OF THE ION-ELECTRON SYSTEM (eV)
  ---------------------------------------------------
  free  energy   TOTEN  =      -320.34060828 eV
  energy  without entropy=     -320.34060828  energy(sigma->0) =     -320.34060828
  Edisp (eV):   -1.67789
  in kB      -3.91282    -2.14732    -2.07384    -0.04864    -0.07464     0.00315
  external pressure =       -2.71 kB  Pullay stress =        0.00 kB
 VOLUME and BASIS-vectors are now :
 -----------------------------------------------------------------------------
  energy-cutoff  :      600.00
  volume of cell :      665.39
      direct lattice vectors                 reciprocal lattice vectors
     4.208766825  0.002330665  0.001473590     0.237620401 -0.036455395 -0.002643927
     1.553244630 10.124550996 -0.004499591    -0.000046747  0.098766896 -0.022697751
     0.724330647  3.588804906 15.614818611    -0.000022438  0.000031901  0.064035439
  length of vectors
     4.208767729 10.243003563 16.038289678     0.240415144  0.101341452  0.064035451

VASP's OUTCAR for polymorph S57, relaxed in r2SCAN+rVV10
  FREE ENERGIE OF THE ION-ELECTRON SYSTEM (eV)
  ---------------------------------------------------
  free  energy   TOTEN  =      -312.49606854 eV
  energy  without entropy=     -312.49606854  energy(sigma->0) =     -312.49606854
  in kB      -4.47613    -2.31593    -2.16508     0.02402    -0.00989    -0.00733
  external pressure =       -2.99 kB  Pullay stress =        0.00 kB
 VOLUME and BASIS-vectors are now :
 -----------------------------------------------------------------------------
  energy-cutoff  :      600.00
  volume of cell :      655.36
      direct lattice vectors                 reciprocal lattice vectors
     4.204757745 -0.005009304  0.009918278     0.237786747 -0.036983060 -0.002109855
     1.558075345 10.015764147  0.036051777     0.000172105  0.099896853 -0.022508539
     0.683675644  3.507413535 15.571745527    -0.000151855 -0.000207726  0.064272332
  length of vectors
     4.204772427 10.136292713 15.976502147     0.240654805  0.102401393  0.064272847

VASP's OUTCAR for polymorph S10, relaxed in r2SCAN+D3(BJ)
  FREE ENERGIE OF THE ION-ELECTRON SYSTEM (eV)
  ---------------------------------------------------
  free  energy   TOTEN  =      -321.33632716 eV
  energy  without entropy=     -321.33632716  energy(sigma->0) =     -321.33632716
 Edisp (eV)   -2.73647
  in kB      -2.11429    -3.73669    -2.13968    -0.00000    -0.00000     0.22105
  external pressure =       -2.66 kB  Pullay stress =        0.00 kB
 VOLUME and BASIS-vectors are now :
 -----------------------------------------------------------------------------
  energy-cutoff  :      600.00
  volume of cell :      654.63
      direct lattice vectors                 reciprocal lattice vectors
    -0.000000000 -4.229855280 -0.000000000    -0.046236951 -0.236414708 -0.018101928
   -10.801760697  2.114927640 -0.030909173    -0.092673621 -0.000000000  0.033591219
    -5.198709407  2.114927640-14.342534604     0.000199718  0.000000000 -0.069795075
  length of vectors
     4.229855280 11.006902764 15.401551782     0.241572866  0.098573678  0.069795361

VASP's OUTCAR for polymorph S10, relaxed in r2SCAN+D4
  FREE ENERGIE OF THE ION-ELECTRON SYSTEM (eV)
  ---------------------------------------------------
  free  energy   TOTEN  =      -320.32028115 eV
  energy  without entropy=     -320.32028115  energy(sigma->0) =     -320.32028115
  Edisp (eV):   -1.69003
  in kB      -2.23902    -3.90922    -2.31794    -0.00000    -0.00000     0.16937
  external pressure =       -2.82 kB  Pullay stress =        0.00 kB
 VOLUME and BASIS-vectors are now :
 -----------------------------------------------------------------------------
  energy-cutoff  :      600.00
  volume of cell :      663.87
      direct lattice vectors                 reciprocal lattice vectors
    -0.000000000 -4.241576615 -0.000000000    -0.046048400 -0.235761390 -0.018093329
   -10.855604225  2.120788308 -0.006455134    -0.092138043 -0.000000000  0.033171459
    -5.191839836  2.120788308-14.421010492     0.000041243  0.000000000 -0.069358117
  length of vectors
     4.241576615 11.060828531 15.473153769     0.240896776  0.097927344  0.069358129

VASP's OUTCAR for polymorph S10, relaxed in r2SCAN+rVV10
  FREE ENERGIE OF THE ION-ELECTRON SYSTEM (eV)
  ---------------------------------------------------
  free  energy   TOTEN  =      -312.47846408 eV
  energy  without entropy=     -312.47846408  energy(sigma->0) =     -312.47846408
  in kB      -2.22292    -4.60624    -2.77483     0.00000    -0.00000     0.35098
  external pressure =       -3.20 kB  Pullay stress =        0.00 kB
 VOLUME and BASIS-vectors are now :
 -----------------------------------------------------------------------------
  energy-cutoff  :      600.00
  volume of cell :      657.02
      direct lattice vectors                 reciprocal lattice vectors
     0.000000000 -4.239946030 -0.000000000    -0.046300091 -0.235852059 -0.018337870
   -10.784905438  2.119973015 -0.035876657    -0.092831705 -0.000000000  0.032922920
    -5.101686940  2.119973015-14.385063750     0.000231524  0.000000000 -0.069598660
  length of vectors
     4.239946030 10.991349236 15.409463142     0.241052213  0.098496925  0.069599045

VASP's OUTCAR for polymorph S9, relaxed in r2SCAN+D3(BJ)
  FREE ENERGIE OF THE ION-ELECTRON SYSTEM (eV)
  ---------------------------------------------------
  free  energy   TOTEN  =      -642.65824528 eV
  energy  without entropy=     -642.65824528  energy(sigma->0) =     -642.65824528
 Edisp (eV)   -5.47398
  in kB      -2.41876    -4.27809    -2.48909    -0.00000    -0.00000    -0.12766
  external pressure =       -3.06 kB  Pullay stress =        0.00 kB
 VOLUME and BASIS-vectors are now :
 -----------------------------------------------------------------------------
  energy-cutoff  :      600.00
  volume of cell :     1308.53
      direct lattice vectors                 reciprocal lattice vectors
    -0.000000000 -4.211915298 -0.000000000    -0.046369391 -0.237421679 -0.014964079
   -10.784260096  2.105957649  0.003981424    -0.092725968 -0.000000000  0.004784399
    -1.486384375  2.105957649-28.807471057    -0.000012815  0.000000000 -0.034712556
  length of vectors
     4.211915298 10.987963382 28.922565322     0.242369754  0.092849316  0.034712558

VASP's OUTCAR for polymorph S9, relaxed in r2SCAN+D4
  FREE ENERGIE OF THE ION-ELECTRON SYSTEM (eV)
  ---------------------------------------------------
  free  energy   TOTEN  =      -640.62472889 eV
  energy  without entropy=     -640.62472889  energy(sigma->0) =     -640.62472889
  Edisp (eV):   -3.38355
  in kB      -2.51292    -4.43587    -2.64275    -0.00000    -0.00000    -0.12637
  external pressure =       -3.20 kB  Pullay stress =        0.00 kB
 VOLUME and BASIS-vectors are now :
 -----------------------------------------------------------------------------
  energy-cutoff  :      600.00
  volume of cell :     1326.50
      direct lattice vectors                 reciprocal lattice vectors
     0.000000000 -4.224523934 -0.000000000    -0.046120374 -0.236713063 -0.014811905
   -10.837455434  2.112261967 -0.011646295    -0.092277838 -0.000000000  0.004890322
    -1.535563633  2.112261967-28.975289357     0.000037090  0.000000000 -0.034514132
  length of vectors
     4.224523934 11.041386984 29.092731044     0.241618616  0.092407330  0.034514152

VASP's OUTCAR for polymorph S9, relaxed in r2SCAN+rVV10
  FREE ENERGIE OF THE ION-ELECTRON SYSTEM (eV)
  ---------------------------------------------------
  free  energy   TOTEN  =      -624.94388233 eV
  energy  without entropy=     -624.94388233  energy(sigma->0) =     -624.94388233
  in kB      -2.10591    -4.51127    -2.51501    -0.00000    -0.00000    -0.29843
  external pressure =       -3.04 kB  Pullay stress =        0.00 kB
 VOLUME and BASIS-vectors are now :
 -----------------------------------------------------------------------------
  energy-cutoff  :      600.00
  volume of cell :     1310.72
      direct lattice vectors                 reciprocal lattice vectors
     0.000000000 -4.218842572 -0.000000000    -0.046458747 -0.237031836 -0.014723170
   -10.778045201  2.109421286  0.049885568    -0.092756926 -0.000000000  0.005245180
    -1.629585168  2.109421286-28.817946753    -0.000160568  0.000000000 -0.034691519
  length of vectors
     4.218842572 10.982641080 28.940961647     0.241990244  0.092905109  0.034691890
